# Tests for magnetic moments: K3RbV8Ag3AuO24

The nominal charges in K3RbV8Ag3AuO24 are K +1, Rb +1, V +5, Ag +1, Au +1 and O -2.

Our DFT code, spin-polarised r²SCAN, polymorph F2-5, seeded moments: parallel (some lines and columns)
Crystal: 40 atoms, lattice volume = 624.738 Å³
Starting moments: Σ|m| = 40 μB on 40 of 40 sites
SCF iter   1: F=-79976.136127 eV  dr2=9.90e2  M=8.981 μB ∫|m|=12.121 μB
SCF iter   2: F=-80751.343040 eV  dr2=1.72e2  M=5.001 μB ∫|m|=7.442 μB
SCF iter  14: F=-80887.531437 eV  dr2=2.78e-3  M=0.000 μB ∫|m|=0.114 μB
SCF iter  27: F=-80887.532430 eV  dr2=6.62e-10  M=0.000 μB ∫|m|=0.000 μB
SCF converged after 27 iterations
Magnetization: 0.0000 μB (180.0000 up, 180.0000 down)
Absolute magnetization: 0.0001 μB (∫|ρ↑−ρ↓|, with the PAW one-centre terms)
E sigma→0 (E₀):  -80887.532430 eV

Our DFT code, spin-polarised r²SCAN, polymorph F2-5, seeded moments: opposed 1 (some lines and columns)
Crystal: 40 atoms, lattice volume = 624.738 Å³
Starting moments: Σ|m| = 40 μB on 40 of 40 sites
SCF iter   1: F=-79929.516225 eV  dr2=1.04e3  M=3.830 μB ∫|m|=13.273 μB
SCF iter   2: F=-80844.565623 eV  dr2=6.74e1  M=0.000 μB ∫|m|=7.152 μB
SCF iter  13: F=-80887.532201 eV  dr2=1.52e-4  M=0.000 μB ∫|m|=0.096 μB
SCF iter  25: F=-80887.532430 eV  dr2=1.62e-10  M=0.000 μB ∫|m|=0.000 μB
SCF converged after 25 iterations
Magnetization: 0.0000 μB (180.0000 up, 180.0000 down)
Absolute magnetization: 0.0001 μB (∫|ρ↑−ρ↓|, with the PAW one-centre terms)
E sigma→0 (E₀):  -80887.532430 eV

Our DFT code, spin-polarised r²SCAN, polymorph F2-5, seeded moments: opposed 2 (some lines and columns)
Crystal: 40 atoms, lattice volume = 624.738 Å³
Starting moments: Σ|m| = 40 μB on 40 of 40 sites
SCF iter   1: F=-79967.705699 eV  dr2=9.97e2  M=0.670 μB ∫|m|=11.829 μB
SCF iter   2: F=-80844.547580 eV  dr2=6.73e1  M=0.000 μB ∫|m|=6.097 μB
SCF iter  13: F=-80887.532225 eV  dr2=1.37e-4  M=0.000 μB ∫|m|=0.087 μB
SCF iter  25: F=-80887.532430 eV  dr2=1.56e-10  M=0.000 μB ∫|m|=0.000 μB
SCF converged after 25 iterations
Magnetization: 0.0000 μB (180.0000 up, 180.0000 down)
Absolute magnetization: 0.0001 μB (∫|ρ↑−ρ↓|, with the PAW one-centre terms)
E sigma→0 (E₀):  -80887.532430 eV

Our DFT code, spin-polarised r²SCAN, polymorph F2 (state F2-36), seeded moments: parallel (some lines and columns)
Crystal: 40 atoms, lattice volume = 610.422 Å³
Starting moments: Σ|m| = 40 μB on 40 of 40 sites
SCF iter   1: F=-80178.260319 eV  dr2=7.64e2  M=10.000 μB ∫|m|=12.152 μB
SCF iter   2: F=-80851.910712 eV  dr2=5.60e1  M=0.000 μB ∫|m|=4.236 μB
SCF iter  13: F=-80887.049919 eV  dr2=3.21e-4  M=0.000 μB ∫|m|=0.064 μB
SCF iter  25: F=-80887.050070 eV  dr2=1.29e-10  M=0.000 μB ∫|m|=0.000 μB
SCF converged after 25 iterations
Magnetization: 0.0000 μB (180.0000 up, 180.0000 down)
Absolute magnetization: 0.0001 μB (∫|ρ↑−ρ↓|, with the PAW one-centre terms)
E sigma→0 (E₀):  -80887.050070 eV

Our DFT code, spin-polarised r²SCAN, polymorph F2 (state F2-36), seeded moments: opposed 1 (some lines and columns)
Crystal: 40 atoms, lattice volume = 610.422 Å³
Starting moments: Σ|m| = 40 μB on 40 of 40 sites
SCF iter   1: F=-80161.421244 eV  dr2=7.80e2  M=-2.320 μB ∫|m|=14.235 μB
SCF iter   2: F=-80854.440404 eV  dr2=5.16e1  M=0.000 μB ∫|m|=8.366 μB
SCF iter  13: F=-80887.049832 eV  dr2=2.67e-4  M=0.000 μB ∫|m|=0.087 μB
SCF iter  25: F=-80887.050070 eV  dr2=2.50e-10  M=0.000 μB ∫|m|=0.000 μB
SCF converged after 25 iterations
Magnetization: 0.0000 μB (180.0000 up, 180.0000 down)
Absolute magnetization: 0.0001 μB (∫|ρ↑−ρ↓|, with the PAW one-centre terms)
E sigma→0 (E₀):  -80887.050070 eV

Our DFT code, spin-polarised r²SCAN, polymorph F2 (state F2-36), seeded moments: opposed 2 (some lines and columns)
Crystal: 40 atoms, lattice volume = 610.422 Å³
Starting moments: Σ|m| = 40 μB on 40 of 40 sites
SCF iter   1: F=-80223.370259 eV  dr2=7.17e2  M=-4.454 μB ∫|m|=14.520 μB
SCF iter   2: F=-80856.559256 eV  dr2=4.85e1  M=0.000 μB ∫|m|=6.700 μB
SCF iter  14: F=-80887.049996 eV  dr2=9.33e-5  M=0.000 μB ∫|m|=0.046 μB
SCF iter  26: F=-80887.050070 eV  dr2=6.78e-11  M=0.000 μB ∫|m|=0.000 μB
SCF converged after 26 iterations
Magnetization: 0.0000 μB (180.0000 up, 180.0000 down)
Absolute magnetization: 0.0001 μB (∫|ρ↑−ρ↓|, with the PAW one-centre terms)
E sigma→0 (E₀):  -80887.050070 eV

Our DFT code, spin-polarised r²SCAN, polymorph F3 (state F3-4), seeded moments: parallel (some lines and columns)
Crystal: 40 atoms, lattice volume = 612.105 Å³
Starting moments: Σ|m| = 40 μB on 40 of 40 sites
SCF iter   1: F=-79853.516800 eV  dr2=1.11e3  M=7.326 μB ∫|m|=11.163 μB
SCF iter   2: F=-80842.600494 eV  dr2=7.03e1  M=0.000 μB ∫|m|=4.439 μB
SCF iter  13: F=-80887.406719 eV  dr2=2.41e-4  M=0.000 μB ∫|m|=0.067 μB
SCF iter  24: F=-80887.406858 eV  dr2=1.03e-9  M=0.000 μB ∫|m|=0.000 μB
SCF converged after 24 iterations
Magnetization: 0.0000 μB (180.0000 up, 180.0000 down)
Absolute magnetization: 0.0001 μB (∫|ρ↑−ρ↓|, with the PAW one-centre terms)
E sigma→0 (E₀):  -80887.406858 eV

Our DFT code, spin-polarised r²SCAN, polymorph F3 (state F3-4), seeded moments: opposed 1 (some lines and columns)
Crystal: 40 atoms, lattice volume = 612.105 Å³
Starting moments: Σ|m| = 40 μB on 40 of 40 sites
SCF iter   1: F=-79850.867737 eV  dr2=1.11e3  M=-2.632 μB ∫|m|=13.073 μB
SCF iter   2: F=-80845.453988 eV  dr2=6.54e1  M=0.000 μB ∫|m|=8.120 μB
SCF iter  13: F=-80887.406595 eV  dr2=2.15e-4  M=0.000 μB ∫|m|=0.095 μB
SCF iter  25: F=-80887.406858 eV  dr2=1.62e-10  M=0.000 μB ∫|m|=0.000 μB
SCF converged after 25 iterations
Magnetization: 0.0000 μB (180.0000 up, 180.0000 down)
Absolute magnetization: 0.0001 μB (∫|ρ↑−ρ↓|, with the PAW one-centre terms)
E sigma→0 (E₀):  -80887.406858 eV

Our DFT code, spin-polarised r²SCAN, polymorph F3 (state F3-4), seeded moments: opposed 2 (some lines and columns)
Crystal: 40 atoms, lattice volume = 612.105 Å³
Starting moments: Σ|m| = 40 μB on 40 of 40 sites
SCF iter   1: F=-79842.698128 eV  dr2=1.12e3  M=-0.693 μB ∫|m|=11.836 μB
SCF iter   2: F=-80844.075202 eV  dr2=6.77e1  M=0.000 μB ∫|m|=6.485 μB
SCF iter  13: F=-80887.406679 eV  dr2=1.95e-4  M=0.000 μB ∫|m|=0.081 μB
SCF iter  24: F=-80887.406858 eV  dr2=4.67e-10  M=0.000 μB ∫|m|=0.000 μB
SCF converged after 24 iterations
Magnetization: 0.0000 μB (180.0000 up, 180.0000 down)
Absolute magnetization: 0.0001 μB (∫|ρ↑−ρ↓|, with the PAW one-centre terms)
E sigma→0 (E₀):  -80887.406858 eV

Our DFT code, spin-polarised r²SCAN, polymorph S159, seeded moments: parallel (some lines and columns)
Crystal: 40 atoms, lattice volume = 605.844 Å³
Starting moments: Σ|m| = 40 μB on 40 of 40 sites
SCF iter   1: F=-80529.428851 eV  dr2=4.00e2  M=10.000 μB ∫|m|=11.907 μB
SCF iter   2: F=-80869.473085 eV  dr2=3.23e1  M=0.000 μB ∫|m|=4.427 μB
SCF iter  12: F=-80887.475921 eV  dr2=6.76e-5  M=0.000 μB ∫|m|=0.086 μB
SCF iter  22: F=-80887.476078 eV  dr2=5.79e-10  M=0.000 μB ∫|m|=0.000 μB
SCF converged after 22 iterations
Magnetization: 0.0000 μB (180.0000 up, 180.0000 down)
Absolute magnetization: 0.0001 μB (∫|ρ↑−ρ↓|, with the PAW one-centre terms)
E sigma→0 (E₀):  -80887.476078 eV

Our DFT code, spin-polarised r²SCAN, polymorph S159, seeded moments: opposed 1 (some lines and columns)
Crystal: 40 atoms, lattice volume = 605.844 Å³
Starting moments: Σ|m| = 40 μB on 40 of 40 sites
SCF iter   1: F=-80606.897082 eV  dr2=3.17e2  M=6.158 μB ∫|m|=16.736 μB
SCF iter   2: F=-80872.390363 eV  dr2=2.69e1  M=0.000 μB ∫|m|=8.680 μB
SCF iter  13: F=-80887.475936 eV  dr2=6.11e-5  M=0.000 μB ∫|m|=0.072 μB
SCF iter  24: F=-80887.476078 eV  dr2=3.09e-11  M=0.000 μB ∫|m|=0.000 μB
SCF converged after 24 iterations
Magnetization: 0.0000 μB (180.0000 up, 180.0000 down)
Absolute magnetization: 0.0000 μB (∫|ρ↑−ρ↓|, with the PAW one-centre terms)
E sigma→0 (E₀):  -80887.476078 eV

Our DFT code, spin-polarised r²SCAN, polymorph S159, seeded moments: opposed 2 (some lines and columns)
Crystal: 40 atoms, lattice volume = 605.844 Å³
Starting moments: Σ|m| = 40 μB on 40 of 40 sites
SCF iter   1: F=-80564.064514 eV  dr2=3.62e2  M=-1.688 μB ∫|m|=13.671 μB
SCF iter   2: F=-80870.360326 eV  dr2=3.00e1  M=0.000 μB ∫|m|=6.495 μB
SCF iter  12: F=-80887.475870 eV  dr2=1.14e-4  M=0.000 μB ∫|m|=0.083 μB
SCF iter  23: F=-80887.476078 eV  dr2=1.34e-10  M=0.000 μB ∫|m|=0.000 μB
SCF converged after 23 iterations
Magnetization: 0.0000 μB (180.0000 up, 180.0000 down)
Absolute magnetization: 0.0001 μB (∫|ρ↑−ρ↓|, with the PAW one-centre terms)
E sigma→0 (E₀):  -80887.476078 eV

Our DFT code, spin-polarised r²SCAN, polymorph S34 (state S69), seeded moments: parallel (some lines and columns)
Crystal: 40 atoms, lattice volume = 609.697 Å³
Starting moments: Σ|m| = 40 μB on 40 of 40 sites
SCF iter   1: F=-80490.426241 eV  dr2=4.40e2  M=9.493 μB ∫|m|=11.616 μB
SCF iter   2: F=-80861.948859 eV  dr2=4.13e1  M=0.000 μB ∫|m|=4.226 μB
SCF iter  12: F=-80887.487529 eV  dr2=2.10e-4  M=0.000 μB ∫|m|=0.082 μB
SCF iter  23: F=-80887.487708 eV  dr2=8.68e-10  M=0.000 μB ∫|m|=0.000 μB
SCF converged after 23 iterations
Magnetization: 0.0000 μB (180.0000 up, 180.0000 down)
Absolute magnetization: 0.0000 μB (∫|ρ↑−ρ↓|, with the PAW one-centre terms)
E sigma→0 (E₀):  -80887.487708 eV

Our DFT code, spin-polarised r²SCAN, polymorph S34 (state S69), seeded moments: opposed 1 (some lines and columns)
Crystal: 40 atoms, lattice volume = 609.697 Å³
Starting moments: Σ|m| = 40 μB on 40 of 40 sites
SCF iter   1: F=-80581.550400 eV  dr2=3.44e2  M=-1.215 μB ∫|m|=15.344 μB
SCF iter   2: F=-80866.386213 eV  dr2=3.40e1  M=0.000 μB ∫|m|=8.156 μB
SCF iter  13: F=-80887.487520 eV  dr2=9.90e-5  M=0.000 μB ∫|m|=0.082 μB
SCF iter  24: F=-80887.487708 eV  dr2=1.20e-10  M=0.000 μB ∫|m|=0.000 μB
SCF converged after 24 iterations
Magnetization: 0.0000 μB (180.0000 up, 180.0000 down)
Absolute magnetization: 0.0001 μB (∫|ρ↑−ρ↓|, with the PAW one-centre terms)
E sigma→0 (E₀):  -80887.487708 eV

Our DFT code, spin-polarised r²SCAN, polymorph S34 (state S69), seeded moments: opposed 2 (some lines and columns)
Crystal: 40 atoms, lattice volume = 609.697 Å³
Starting moments: Σ|m| = 40 μB on 40 of 40 sites
SCF iter   1: F=-80558.160163 eV  dr2=3.68e2  M=-0.451 μB ∫|m|=13.909 μB
SCF iter   2: F=-80865.119417 eV  dr2=3.59e1  M=0.000 μB ∫|m|=7.051 μB
SCF iter  13: F=-80887.487528 eV  dr2=1.11e-4  M=0.000 μB ∫|m|=0.080 μB
SCF iter  24: F=-80887.487708 eV  dr2=1.24e-10  M=0.000 μB ∫|m|=0.000 μB
SCF converged after 24 iterations
Magnetization: 0.0000 μB (180.0000 up, 180.0000 down)
Absolute magnetization: 0.0000 μB (∫|ρ↑−ρ↓|, with the PAW one-centre terms)
E sigma→0 (E₀):  -80887.487708 eV

Our DFT code, spin-polarised r²SCAN, polymorph S36, seeded moments: parallel (some lines and columns)
Crystal: 40 atoms, lattice volume = 619.881 Å³
Starting moments: Σ|m| = 40 μB on 40 of 40 sites
SCF iter   1: F=-80438.772144 eV  dr2=4.95e2  M=9.953 μB ∫|m|=11.992 μB
SCF iter   2: F=-80860.406498 eV  dr2=4.40e1  M=0.000 μB ∫|m|=4.168 μB
SCF iter  12: F=-80887.550817 eV  dr2=3.03e-4  M=0.000 μB ∫|m|=0.083 μB
SCF iter  23: F=-80887.551986 eV  dr2=7.33e-10  M=0.000 μB ∫|m|=0.000 μB
SCF converged after 23 iterations
Magnetization: 0.0000 μB (180.0000 up, 180.0000 down)
Absolute magnetization: 0.0000 μB (∫|ρ↑−ρ↓|, with the PAW one-centre terms)
E sigma→0 (E₀):  -80887.551986 eV

Our DFT code, spin-polarised r²SCAN, polymorph S36, seeded moments: opposed 1 (some lines and columns)
Crystal: 40 atoms, lattice volume = 619.881 Å³
Starting moments: Σ|m| = 40 μB on 40 of 40 sites
SCF iter   1: F=-80549.156782 eV  dr2=3.78e2  M=-4.652 μB ∫|m|=15.769 μB
SCF iter   2: F=-80866.782605 eV  dr2=3.40e1  M=0.000 μB ∫|m|=7.984 μB
SCF iter  13: F=-80887.551795 eV  dr2=9.79e-5  M=0.000 μB ∫|m|=0.085 μB
SCF iter  24: F=-80887.551986 eV  dr2=1.64e-10  M=0.000 μB ∫|m|=0.000 μB
SCF converged after 24 iterations
Magnetization: 0.0000 μB (180.0000 up, 180.0000 down)
Absolute magnetization: 0.0000 μB (∫|ρ↑−ρ↓|, with the PAW one-centre terms)
E sigma→0 (E₀):  -80887.551986 eV

Our DFT code, spin-polarised r²SCAN, polymorph S36, seeded moments: opposed 2 (some lines and columns)
Crystal: 40 atoms, lattice volume = 619.881 Å³
Starting moments: Σ|m| = 40 μB on 40 of 40 sites
SCF iter   1: F=-80524.805351 eV  dr2=4.04e2  M=-1.005 μB ∫|m|=15.215 μB
SCF iter   2: F=-80862.964289 eV  dr2=3.93e1  M=0.000 μB ∫|m|=7.077 μB
SCF iter  13: F=-80887.551810 eV  dr2=1.25e-4  M=0.000 μB ∫|m|=0.084 μB
SCF iter  24: F=-80887.551986 eV  dr2=1.74e-10  M=0.000 μB ∫|m|=0.000 μB
SCF converged after 24 iterations
Magnetization: 0.0000 μB (180.0000 up, 180.0000 down)
Absolute magnetization: 0.0001 μB (∫|ρ↑−ρ↓|, with the PAW one-centre terms)
E sigma→0 (E₀):  -80887.551986 eV

Our DFT code, spin-polarised r²SCAN, polymorph S43, seeded moments: parallel (some lines and columns)
Crystal: 40 atoms, lattice volume = 607.122 Å³
Starting moments: Σ|m| = 40 μB on 40 of 40 sites
SCF iter   1: F=-80497.916355 eV  dr2=4.32e2  M=9.474 μB ∫|m|=11.583 μB
SCF iter   2: F=-80862.247814 eV  dr2=4.08e1  M=0.000 μB ∫|m|=4.243 μB
SCF iter  12: F=-80887.470054 eV  dr2=2.16e-4  M=0.000 μB ∫|m|=0.085 μB
SCF iter  23: F=-80887.470239 eV  dr2=4.75e-10  M=0.000 μB ∫|m|=0.000 μB
SCF converged after 23 iterations
Magnetization: 0.0000 μB (180.0000 up, 180.0000 down)
Absolute magnetization: 0.0001 μB (∫|ρ↑−ρ↓|, with the PAW one-centre terms)
E sigma→0 (E₀):  -80887.470239 eV

Our DFT code, spin-polarised r²SCAN, polymorph S43, seeded moments: opposed 1 (some lines and columns)
Crystal: 40 atoms, lattice volume = 607.122 Å³
Starting moments: Σ|m| = 40 μB on 40 of 40 sites
SCF iter   1: F=-80583.529764 eV  dr2=3.41e2  M=-5.189 μB ∫|m|=15.317 μB
SCF iter   2: F=-80866.770510 eV  dr2=3.34e1  M=0.000 μB ∫|m|=8.015 μB
SCF iter  13: F=-80887.470051 eV  dr2=9.88e-5  M=0.000 μB ∫|m|=0.086 μB
SCF iter  24: F=-80887.470239 eV  dr2=1.18e-10  M=0.000 μB ∫|m|=0.000 μB
SCF converged after 24 iterations
Magnetization: 0.0000 μB (180.0000 up, 180.0000 down)
Absolute magnetization: 0.0001 μB (∫|ρ↑−ρ↓|, with the PAW one-centre terms)
E sigma→0 (E₀):  -80887.470239 eV

Our DFT code, spin-polarised r²SCAN, polymorph S43, seeded moments: opposed 2 (some lines and columns)
Crystal: 40 atoms, lattice volume = 607.122 Å³
Starting moments: Σ|m| = 40 μB on 40 of 40 sites
SCF iter   1: F=-80515.873547 eV  dr2=4.13e2  M=-0.994 μB ∫|m|=14.016 μB
SCF iter   2: F=-80863.047385 eV  dr2=3.88e1  M=0.000 μB ∫|m|=7.146 μB
SCF iter  13: F=-80887.470054 eV  dr2=1.10e-4  M=0.000 μB ∫|m|=0.081 μB
SCF iter  24: F=-80887.470239 eV  dr2=1.14e-10  M=0.000 μB ∫|m|=0.000 μB
SCF converged after 24 iterations
Magnetization: 0.0000 μB (180.0000 up, 180.0000 down)
Absolute magnetization: 0.0001 μB (∫|ρ↑−ρ↓|, with the PAW one-centre terms)
E sigma→0 (E₀):  -80887.470239 eV

Our DFT code, spin-polarised r²SCAN, polymorph S46, seeded moments: parallel (some lines and columns)
Crystal: 40 atoms, lattice volume = 616.015 Å³
Starting moments: Σ|m| = 40 μB on 40 of 40 sites
SCF iter   1: F=-80300.095695 eV  dr2=6.45e2  M=10.000 μB ∫|m|=12.067 μB
SCF iter   2: F=-80855.223916 eV  dr2=5.20e1  M=0.000 μB ∫|m|=4.203 μB
SCF iter  12: F=-80887.415167 eV  dr2=2.78e-4  M=0.000 μB ∫|m|=0.098 μB
SCF iter  23: F=-80887.414595 eV  dr2=1.70e-9  M=0.000 μB ∫|m|=0.000 μB
SCF converged after 23 iterations
Magnetization: 0.0000 μB (180.0000 up, 180.0000 down)
Absolute magnetization: 0.0001 μB (∫|ρ↑−ρ↓|, with the PAW one-centre terms)
E sigma→0 (E₀):  -80887.414595 eV

Our DFT code, spin-polarised r²SCAN, polymorph S46, seeded moments: opposed 1 (some lines and columns)
Crystal: 40 atoms, lattice volume = 616.015 Å³
Starting moments: Σ|m| = 40 μB on 40 of 40 sites
SCF iter   1: F=-80314.112556 eV  dr2=6.28e2  M=3.265 μB ∫|m|=15.085 μB
SCF iter   2: F=-80836.837699 eV  dr2=7.74e1  M=0.000 μB ∫|m|=7.985 μB
SCF iter  13: F=-80887.414243 eV  dr2=1.51e-4  M=0.000 μB ∫|m|=0.108 μB
SCF iter  25: F=-80887.414595 eV  dr2=1.33e-10  M=0.000 μB ∫|m|=0.000 μB
SCF converged after 25 iterations
Magnetization: 0.0000 μB (180.0000 up, 180.0000 down)
Absolute magnetization: 0.0001 μB (∫|ρ↑−ρ↓|, with the PAW one-centre terms)
E sigma→0 (E₀):  -80887.414595 eV

Our DFT code, spin-polarised r²SCAN, polymorph S46, seeded moments: opposed 2 (some lines and columns)
Crystal: 40 atoms, lattice volume = 616.015 Å³
Starting moments: Σ|m| = 40 μB on 40 of 40 sites
SCF iter   1: F=-80292.647589 eV  dr2=6.51e2  M=3.054 μB ∫|m|=14.590 μB
SCF iter   2: F=-80856.093063 eV  dr2=5.00e1  M=0.000 μB ∫|m|=7.163 μB
SCF iter  13: F=-80887.414379 eV  dr2=1.28e-4  M=0.000 μB ∫|m|=0.089 μB
SCF iter  24: F=-80887.414595 eV  dr2=2.24e-10  M=0.000 μB ∫|m|=0.000 μB
SCF converged after 24 iterations
Magnetization: 0.0000 μB (180.0000 up, 180.0000 down)
Absolute magnetization: 0.0001 μB (∫|ρ↑−ρ↓|, with the PAW one-centre terms)
E sigma→0 (E₀):  -80887.414595 eV

Our DFT code, spin-polarised r²SCAN, polymorph S722, seeded moments: parallel (some lines and columns)
Crystal: 40 atoms, lattice volume = 613.242 Å³
Starting moments: Σ|m| = 40 μB on 40 of 40 sites
SCF iter   1: F=-80381.983446 eV  dr2=5.57e2  M=10.000 μB ∫|m|=11.944 μB
SCF iter   2: F=-80862.393900 eV  dr2=4.21e1  M=0.000 μB ∫|m|=4.366 μB
SCF iter  12: F=-80887.138046 eV  dr2=8.89e-5  M=0.000 μB ∫|m|=0.081 μB
SCF iter  22: F=-80887.138191 eV  dr2=1.10e-9  M=0.000 μB ∫|m|=0.000 μB
SCF converged after 22 iterations
Magnetization: 0.0000 μB (180.0000 up, 180.0000 down)
Absolute magnetization: 0.0001 μB (∫|ρ↑−ρ↓|, with the PAW one-centre terms)
E sigma→0 (E₀):  -80887.138191 eV

Our DFT code, spin-polarised r²SCAN, polymorph S722, seeded moments: opposed 1 (some lines and columns)
Crystal: 40 atoms, lattice volume = 613.242 Å³
Starting moments: Σ|m| = 40 μB on 40 of 40 sites
SCF iter   1: F=-80458.276924 eV  dr2=4.76e2  M=-4.930 μB ∫|m|=16.272 μB
SCF iter   2: F=-80866.354084 eV  dr2=3.53e1  M=0.000 μB ∫|m|=8.432 μB
SCF iter  12: F=-80887.137673 eV  dr2=2.65e-4  M=0.000 μB ∫|m|=0.130 μB
SCF iter  23: F=-80887.138191 eV  dr2=1.68e-10  M=0.000 μB ∫|m|=0.000 μB
SCF converged after 23 iterations
Magnetization: 0.0000 μB (180.0000 up, 180.0000 down)
Absolute magnetization: 0.0001 μB (∫|ρ↑−ρ↓|, with the PAW one-centre terms)
E sigma→0 (E₀):  -80887.138191 eV

Our DFT code, spin-polarised r²SCAN, polymorph S722, seeded moments: opposed 2 (some lines and columns)
Crystal: 40 atoms, lattice volume = 613.242 Å³
Starting moments: Σ|m| = 40 μB on 40 of 40 sites
SCF iter   1: F=-80457.449542 eV  dr2=4.77e2  M=-1.657 μB ∫|m|=15.527 μB
SCF iter   2: F=-80862.595745 eV  dr2=4.04e1  M=0.000 μB ∫|m|=7.908 μB
SCF iter  12: F=-80887.137715 eV  dr2=2.53e-4  M=0.000 μB ∫|m|=0.123 μB
SCF iter  23: F=-80887.138191 eV  dr2=1.33e-10  M=0.000 μB ∫|m|=0.000 μB
SCF converged after 23 iterations
Magnetization: 0.0000 μB (180.0000 up, 180.0000 down)
Absolute magnetization: 0.0000 μB (∫|ρ↑−ρ↓|, with the PAW one-centre terms)
E sigma→0 (E₀):  -80887.138191 eV

Our DFT code, spin-polarised r²SCAN, polymorph S731, seeded moments: parallel (some lines and columns)
Crystal: 40 atoms, lattice volume = 613.451 Å³
Starting moments: Σ|m| = 40 μB on 40 of 40 sites
SCF iter   1: F=-80485.502488 eV  dr2=4.47e2  M=10.000 μB ∫|m|=11.960 μB
SCF iter   2: F=-80864.865308 eV  dr2=3.83e1  M=0.000 μB ∫|m|=4.375 μB
SCF iter  12: F=-80887.245056 eV  dr2=9.08e-5  M=0.000 μB ∫|m|=0.084 μB
SCF iter  22: F=-80887.245212 eV  dr2=7.44e-10  M=0.000 μB ∫|m|=0.000 μB
SCF converged after 22 iterations
Magnetization: 0.0000 μB (180.0000 up, 180.0000 down)
Absolute magnetization: 0.0000 μB (∫|ρ↑−ρ↓|, with the PAW one-centre terms)
E sigma→0 (E₀):  -80887.245212 eV

Our DFT code, spin-polarised r²SCAN, polymorph S731, seeded moments: opposed 1 (some lines and columns)
Crystal: 40 atoms, lattice volume = 613.451 Å³
Starting moments: Σ|m| = 40 μB on 40 of 40 sites
SCF iter   1: F=-80585.986038 eV  dr2=3.40e2  M=0.643 μB ∫|m|=15.610 μB
SCF iter   2: F=-80870.346280 eV  dr2=2.95e1  M=0.000 μB ∫|m|=8.723 μB
SCF iter  12: F=-80887.244745 eV  dr2=2.06e-4  M=0.000 μB ∫|m|=0.134 μB
SCF iter  23: F=-80887.245212 eV  dr2=1.36e-10  M=0.000 μB ∫|m|=0.000 μB
SCF converged after 23 iterations
Magnetization: 0.0000 μB (180.0000 up, 180.0000 down)
Absolute magnetization: 0.0001 μB (∫|ρ↑−ρ↓|, with the PAW one-centre terms)
E sigma→0 (E₀):  -80887.245212 eV

Our DFT code, spin-polarised r²SCAN, polymorph S731, seeded moments: opposed 2 (some lines and columns)
Crystal: 40 atoms, lattice volume = 613.451 Å³
Starting moments: Σ|m| = 40 μB on 40 of 40 sites
SCF iter   1: F=-80572.754332 eV  dr2=3.54e2  M=1.989 μB ∫|m|=14.947 μB
SCF iter   2: F=-80856.092269 eV  dr2=4.85e1  M=0.000 μB ∫|m|=7.250 μB
SCF iter  13: F=-80887.245083 eV  dr2=4.37e-5  M=0.000 μB ∫|m|=0.072 μB
SCF iter  24: F=-80887.245212 eV  dr2=6.57e-11  M=0.000 μB ∫|m|=0.000 μB
SCF converged after 24 iterations
Magnetization: 0.0000 μB (180.0000 up, 180.0000 down)
Absolute magnetization: 0.0000 μB (∫|ρ↑−ρ↓|, with the PAW one-centre terms)
E sigma→0 (E₀):  -80887.245212 eV

Our DFT code, spin-polarised r²SCAN, polymorph S751, seeded moments: parallel (some lines and columns)
Crystal: 40 atoms, lattice volume = 613.826 Å³
Starting moments: Σ|m| = 40 μB on 40 of 40 sites
SCF iter   1: F=-80483.645157 eV  dr2=4.49e2  M=10.000 μB ∫|m|=11.970 μB
SCF iter   2: F=-80864.678465 eV  dr2=3.86e1  M=0.000 μB ∫|m|=4.382 μB
SCF iter  12: F=-80887.244069 eV  dr2=9.73e-5  M=0.000 μB ∫|m|=0.083 μB
SCF iter  22: F=-80887.244223 eV  dr2=1.19e-9  M=0.000 μB ∫|m|=0.000 μB
SCF converged after 22 iterations
Magnetization: 0.0000 μB (180.0000 up, 180.0000 down)
Absolute magnetization: 0.0001 μB (∫|ρ↑−ρ↓|, with the PAW one-centre terms)
E sigma→0 (E₀):  -80887.244223 eV

Our DFT code, spin-polarised r²SCAN, polymorph S751, seeded moments: opposed 1 (some lines and columns)
Crystal: 40 atoms, lattice volume = 613.826 Å³
Starting moments: Σ|m| = 40 μB on 40 of 40 sites
SCF iter   1: F=-80562.326318 eV  dr2=3.65e2  M=-4.538 μB ∫|m|=15.849 μB
SCF iter   2: F=-80868.453446 eV  dr2=3.21e1  M=0.000 μB ∫|m|=8.565 μB
SCF iter  12: F=-80887.243727 eV  dr2=2.72e-4  M=0.000 μB ∫|m|=0.125 μB
SCF iter  23: F=-80887.244223 eV  dr2=1.61e-10  M=0.000 μB ∫|m|=0.000 μB
SCF converged after 23 iterations
Magnetization: 0.0000 μB (180.0000 up, 180.0000 down)
Absolute magnetization: 0.0001 μB (∫|ρ↑−ρ↓|, with the PAW one-centre terms)
E sigma→0 (E₀):  -80887.244223 eV

Our DFT code, spin-polarised r²SCAN, polymorph S751, seeded moments: opposed 2 (some lines and columns)
Crystal: 40 atoms, lattice volume = 613.826 Å³
Starting moments: Σ|m| = 40 μB on 40 of 40 sites
SCF iter   1: F=-80529.369940 eV  dr2=3.99e2  M=-2.212 μB ∫|m|=14.284 μB
SCF iter   2: F=-80867.151196 eV  dr2=3.41e1  M=0.000 μB ∫|m|=6.791 μB
SCF iter  12: F=-80887.243944 eV  dr2=1.20e-4  M=0.000 μB ∫|m|=0.095 μB
SCF iter  23: F=-80887.244223 eV  dr2=1.49e-10  M=0.000 μB ∫|m|=0.000 μB
SCF converged after 23 iterations
Magnetization: 0.0000 μB (180.0000 up, 180.0000 down)
Absolute magnetization: 0.0001 μB (∫|ρ↑−ρ↓|, with the PAW one-centre terms)
E sigma→0 (E₀):  -80887.244223 eV
